# Phonons of Cu3I4 in DFT: SrCuHg3Au2I12

Calculated with VASP (r²SCAN+rVV10) and phonopy.

## The displacements

| Run | Atom | Displacement (Å) | Energy above the undisplaced cell (meV) | Restoring force over displacement (eV/Å²) | Electronic steps |
| --- | --- | --- | --- | --- | --- |
| 1 | Cu 1 | 0.0115 0.0115 0.0115 | 0.81 | 3.886 | 18 |
| 2 | I 13 | 0.0115 0.0115 0.0115 | 1.26 | 6.222 | 18 |
| 3 | Cu 1 | −0.0115 −0.0115 −0.0115 | 0.87 | 4.282 | 22 |
| 4 | I 13 | −0.0115 −0.0115 −0.0115 | 1.19 | 5.844 | 19 |

## The run that the report quotes

```
DAV:  12    -0.522184384140E+03    0.10064E-03   -0.23735E-03  8536   0.700E-01    0.141E-01
DAV:  13    -0.522184368406E+03    0.15734E-04   -0.75628E-04  8416   0.349E-01    0.126E-01
DAV:  14    -0.522184339240E+03    0.29167E-04   -0.21313E-04  8776   0.148E-01    0.695E-02
DAV:  15    -0.522184328380E+03    0.10860E-04   -0.52124E-05 12776   0.405E-02    0.415E-02
DAV:  16    -0.522184320701E+03    0.76789E-05   -0.25104E-05 10916   0.463E-02    0.215E-02
DAV:  17    -0.522184319825E+03    0.87544E-06   -0.10017E-05  8752   0.435E-02    0.133E-02
DAV:  18    -0.522184319256E+03    0.56912E-06   -0.41303E-06  5960   0.341E-02
   1 F= -.52218432E+03 E0= -.52212583E+03  d E =-.116985E+00
```

```
  FREE ENERGIE OF THE ION-ELECTRON SYSTEM (eV)
  ---------------------------------------------------
  free  energy   TOTEN  =      -522.18431926 eV

  energy  without entropy=     -522.06733420  energy(sigma->0) =     -522.12582673
 POSITION                                       TOTAL-FORCE (eV/Angst)
 -----------------------------------------------------------------------------------
     -0.00000      0.00000     -8.83042        -0.000999      0.000404      0.000099
     -0.00000      5.88695     -2.94347        -0.009369      0.010832      0.009484
      5.88695      0.00000     -2.94347         0.000585      0.000031     -0.000452
      0.00000      0.00000     -2.94347         0.000090     -0.000261     -0.000025
      2.94347      0.00000      0.00000         0.000099      0.000404     -0.000999
      8.83042      0.00000      0.00000        -0.000025     -0.000261      0.000090
      2.94347      5.88695      0.00000        -0.000452      0.000031      0.000585
      2.94347      0.00000     -5.88695         0.009484      0.010832     -0.009369
      0.00000      2.94347      0.00000         0.000074     -0.000133      0.000074
      5.88695      2.94347      0.00000        -0.000284     -0.000282      0.000999
     -0.00000      8.83042     -0.00000         0.036584      0.034047      0.036584
     -0.00000      2.94347     -5.88695         0.000999     -0.000282     -0.000284
     -1.49452      7.40457     -1.49452        -0.066431     -0.085603     -0.066431
     -1.50607      1.50607     -7.39302        -0.002742      0.002807     -0.003001
     -1.50607      1.50607     -1.50607        -0.002905      0.002915     -0.002905
      4.38088      1.50607     -1.50607        -0.003001      0.002807     -0.002742
      7.39302     -1.50607     -1.50607         0.002390     -0.002183     -0.002960
      1.50607     -1.50607     -1.50607         0.010740      0.005070     -0.001780
      1.50607     -1.50607     -7.39302         0.011094      0.005195     -0.003162
      1.50607      4.38088     -1.50607         0.002013     -0.002435     -0.002635
      1.50607      1.50607      1.50607         0.006825      0.001504      0.006825
      7.39302      1.50607      1.50607         0.002488      0.003575      0.002032
      1.50607      7.39302      1.50607         0.011248      0.001762      0.011248
      1.50607      1.50607     -4.38088         0.002032      0.003575      0.002488
      4.38088      4.38088      1.50607        -0.002960     -0.002183      0.002390
      4.38088     -1.50607     -4.38088        -0.002635     -0.002435      0.002013
     -1.50607      4.38088     -4.38088        -0.003162      0.005195      0.011094
      4.38088      4.38088     -4.38088        -0.001780      0.005070      0.010740
 -----------------------------------------------------------------------------------
    total drift:                                0.000818     -0.000770      0.000515
```

## Frequencies at the wave vectors that the supercell holds, in THz

(0.500, 0.500, 0.000): 1.13 1.24 1.24 1.30 1.75 1.82 1.82 2.06 2.15 3.34 3.37 3.37 4.49 4.57 4.68 4.75 4.75 4.81 4.83 4.97 4.97

Further known sources of error: the electrons' incomplete convergence.
